# Local structure and the atoms' vibrations: SrCoCu3O4, polymorph F1

The nominal charges in SrCoCu3O4 are Sr +2, Co +3, Cu +1 and O -2.

Local structure and the atoms' vibrations of polymorph F1: near contacts, from the learned potential's harmonic phonons
Polymorph F1's values are those of ordering F1-1 (C2/c, 18 atoms) alone. It stands for 100% of the weight at 300 K, which is its own and that of any other orderings that weren't calculated and are assigned to it. It is periodic, so disorder among the sites isn't included.
| Pair | Contacts in the primitive cell | Mean length (Å) | Static variance (Å²) | Thermal σ² at 20 K (Å²) | At 300 K | Range of lengths (Å) | Range of σ² at 300 K |
| --- | --- | --- | --- | --- | --- | --- | --- |
| Co–O | 8 | 1.986 | 0.0014 | 0.0031 | 0.0043 | 1.948 to 2.023 | 0.0037 to 0.0050 |
| Cu–O | 16 | 1.913 | 0.0040 | 0.0029 | 0.0039 | 1.838 to 1.982 | 0.0028 to 0.0048 |
| Sr–O | 12 | 2.514 | 0.0035 | 0.0037 | 0.0077 | 2.430 to 2.563 | 0.0056 to 0.0093 |

The atoms' vibrations in F1, where β is the reduced partition function ratio for a nominal isotope one unit heavier than the element's mean mass
| Element | Kinetic energy at 300 K (meV) | Mean force constant (N/m) | 1000 ln β per mass unit at 300 K | At 600 K |
| --- | --- | --- | --- | --- |
| O | 52.90 | 196 | 32.14 | 8.59 |
| Co | 42.74 | 194 | 2.56 | 0.66 |
| Cu | 42.29 | 189 | 2.11 | 0.55 |
| Sr | 40.52 | 123 | 0.76 | 0.19 |

Limits and warnings
The motion is harmonic, so the peaks are symmetric. These values have no error bar of their own.
The potential has no spins, so magnetic order, its heat capacity and its coupling to the lattice are left out.
No separate long-range electric term is added to the phonons, so the splitting of longitudinal from transverse optical modes is missing at Γ and rough near it.

Wall time and hardware
The phonons, the pair distributions and the neutron spectra together, in the learned potential, for F1 (18 atoms in the cell): 32 s on one H100 and 20 CPU cores, both shared with up to five other calculations.
